# Carrier masses: Er3Al4O4F13, polymorph S2

The nominal charges in Er3Al4O4F13 are Er +3, Al +3, O -2 and F -1.

Band edges (VASP, r²SCAN without spin–orbit coupling; interpolated by BoltzTraP2)
| State | Share that it stands for at 300 K | k-points | Valence top (eV) | Conduction bottom (eV) | Gap (eV) | Fit's miss at held-out points (meV) |
| --- | --- | --- | --- | --- | --- | --- |
| S2 | 1.00 | 117 | 1.058 | 7.315 | 6.258 | 0.6 |

Effective masses at 300 K and a net doping of 10¹⁷ per cm³, in mₑ (BoltzTraP2; the conductivity mass is the harmonic mean of three perpendicular axes; k and [u v w], a lattice direction within 8°, refer to the cell that was run, which may be oblique and unlike the conventional one, and directions in round brackets are Cartesian in its frame; ± is the largest change with a tenth of the k-points left out)
| State | Carriers | Edge's character in the run that relaxed the cell | Edge at k | Valleys there, with spin | Band's width (eV) | Conductivity mass | Lightest | Heaviest | Density-of-states mass |
| --- | --- | --- | --- | --- | --- | --- | --- | --- | --- |
| S2 | holes | O p 90% | (0, 0, 0.5) | 2 | 0.31 | 3.35 ± 0.01 | 1.8 along (0.88, 0.47, 0.00) | over 30 along [1 0 2] | 3.8 |
| S2 | electrons | Er s 32%, F s 22%, Al s 14%, O s 14%, Er d 10% | (0, 0, 0) | 2 | 0.99 | 0.600 ± 0.004 | 0.56 along (0.90, −0.43, 0.03) | 0.67 along [1 0 2] | 0.59 |

The undoped crystal, with the gap for atoms at rest as these bands have it
| State | T (K) | Gap (eV) | N_c (per cm³) | N_v (per cm³) | Carriers of each kind (per cm³) |
| --- | --- | --- | --- | --- | --- |
| S2 | 300 | 6.26 | 1.1×10¹⁹ | 1.8×10²⁰ | 1.3×10⁻³³ |
| S2 | 600 | 6.26 | 3.3×10¹⁹ | 4.5×10²⁰ | 6.4×10⁻⁷ |
| S2 | 900 | 6.26 | 6.4×10¹⁹ | 8.4×10²⁰ | 700 |

The doped crystal at 300 K with one time between collisions (none for a conductivity mass over 3, and no Hall factor across an axis with such a mass)
| State | Carriers | Hall factor at 10¹⁷, for a field along the lightest, middle and heaviest axes |
| --- | --- | --- |
| S2 | electrons | 1.00, 1.00, 1.00 |

No mobility from the Boltzmann equation
For holes: The holes' conductivity mass is over 3 electron masses, so they would go only about an atomic spacing between collisions, and band transport doesn't describe them.
For electrons: It would need the static permittivity and the elastic constants of this cell from DFT.

Wall time and hardware
VASP, r²SCAN, the density and the bands at 117 k-points, with their fit; 48 atoms; 10526 s on 16 CPUs (Intel Xeon)
BoltzTraP2, four fits of the bands with their transport sums; 48 atoms; 14 s on 4 CPUs (AMD EPYC)
BoltzTraP2, one fit with the sums for the Hall factor; 48 atoms; 5 s on 16 CPUs (Intel Xeon)
